# Piezoelectricity, polarisation and second harmonics: Zr5Se4Xe12N24Cl12, polymorph S41

The nominal charges in Zr5Se4Xe12N24Cl12 are Zr +4, Se +4, Xe +4, N -3 and Cl -1.

## Strained cells

The point group 1 has no inversion centre, so a strain can polarise the crystal. The relaxed cell was strained in each of the six ways, in both senses, with the atoms held at their fractional places. Each cell gave its polarisation as a Berry phase, its stress and its forces, in r²SCAN+rVV10 in our DFT code, on a mesh of 3×2×2 k-points. Shears are engineering strains, and a positive stress is a tension. The phases are along the cell's three vectors, in cycles, and only their changes mean anything. For each cell our DFT code printed the axis, the mesh, and the electronic, ionic and total phases, and returned the stress in GPa, as xx, yy, zz, yz, xz and xy, and the forces in eV/Å:

```
strain xx +1%
b1 3×2×2 -0.03235353 219.02892826 218.99657473
b2 3×2×2 -0.94123583 227.93930113 226.99806530
b3 3×2×2 -0.50005945 234.50326425 234.00320480
stress 0.5790 0.3040 0.2969 0.1111 -0.0041 0.0781
N1 -0.42202 -0.39721 -0.31676
N2 -0.09444 0.11166 0.19621
N3 0.28920 0.25316 -0.33694
N4 -0.71115 -0.53194 -0.27788
N5 0.11140 -0.24882 -0.04720
N6 -0.06150 0.12552 -0.11954
N7 0.20919 0.20180 0.29723
N8 -0.44021 -0.40878 -0.32144
N9 0.26525 -0.35835 -0.18367
N10 0.18278 -0.16785 -0.28726
N11 -0.00106 0.00282 0.00066
N12 -0.03798 0.09772 -0.08116
N13 0.03743 -0.09768 0.08015
N14 -0.26115 0.36255 0.18278
N15 -0.18179 0.16673 0.28736
N16 0.00056 -0.00354 -0.00110
N17 -0.20596 -0.19812 -0.29831
N18 0.06224 -0.12639 0.11979
N19 -0.11463 0.24471 0.04809
N20 0.46376 0.41288 0.32905
N21 0.09268 -0.11187 -0.19567
N22 -0.28446 -0.25535 0.33925
N23 0.70931 0.53019 0.27985
N24 0.39763 0.39314 0.30831
Cl1 0.04945 -0.00038 0.03448
Cl2 -0.04531 -0.00267 -0.03183
Cl3 0.18887 -0.01684 -0.12111
Cl4 0.01718 -0.02741 0.02088
Cl5 -0.01721 0.02683 -0.02107
Cl6 0.12734 0.06824 0.08244
Cl7 -0.12948 -0.07025 -0.08271
Cl8 0.03982 0.01166 -0.03188
Cl9 -0.05753 -0.02798 0.06795
Cl10 -0.03943 -0.01087 0.03149
Cl11 -0.19388 0.02153 0.12206
Cl12 0.05897 0.02746 -0.06774
Se1 0.01111 -0.08746 -0.11059
Se2 -0.01919 0.02522 0.11016
Se3 -0.00931 0.08719 0.11008
Se4 0.01819 -0.02476 -0.11111
Zr1 -0.04094 0.05126 0.16038
Zr2 -0.09262 -0.07722 -0.00848
Zr3 0.09031 0.07677 0.00959
Zr4 0.04614 -0.05279 -0.15960
Zr5 -0.00197 0.00234 -0.00161
Xe1 -0.00148 -0.00103 -0.00080
Xe2 -0.00344 -0.00051 -0.00083
Xe3 0.00339 0.00339 0.00239
Xe4 -0.00076 -0.00060 -0.00067
Xe5 0.00138 0.00238 -0.00166
Xe6 -0.00207 -0.00207 0.00166
Xe7 0.00114 0.00206 -0.00171
Xe8 -0.00033 -0.00039 0.00043
Xe9 -0.00491 0.00094 -0.00207
Xe10 0.00212 -0.00309 0.00031
Xe11 0.00236 -0.00064 0.00129
Xe12 -0.00299 0.00268 -0.00195

strain xx -1%
b1 3×2×2 -0.03264451 219.02892826 218.99628376
b2 3×2×2 -0.94130952 227.93930113 226.99799160
b3 3×2×2 -0.50002733 234.50326425 234.00323692
stress -0.6110 -0.3209 -0.3154 -0.1199 0.0090 -0.0841
N1 0.42801 0.41117 0.32791
N2 0.09311 -0.11217 -0.19750
N3 -0.29023 -0.25916 0.34526
N4 0.73478 0.56097 0.29293
N5 -0.10981 0.25113 0.04753
N6 0.06031 -0.12581 0.11989
N7 -0.20869 -0.20575 -0.30285
N8 0.44673 0.42414 0.33392
N9 -0.26573 0.36612 0.18780
N10 -0.18168 0.17044 0.29176
N11 0.00139 -0.00282 -0.00059
N12 0.03716 -0.09758 0.08118
N13 -0.03676 0.09755 -0.08018
N14 0.26111 -0.37097 -0.18673
N15 0.18053 -0.16923 -0.29196
N16 -0.00055 0.00365 0.00095
N17 0.20515 0.20146 0.30408
N18 -0.06108 0.12688 -0.12022
N19 0.11342 -0.24656 -0.04858
N20 -0.47186 -0.42861 -0.34167
N21 -0.09099 0.11246 0.19707
N22 0.28488 0.26156 -0.34783
N23 -0.73274 -0.55913 -0.29511
N24 -0.40227 -0.40683 -0.31937
Cl1 -0.05166 -0.00159 -0.03476
Cl2 0.04731 0.00460 0.03220
Cl3 -0.19903 0.01771 0.13005
Cl4 -0.01728 0.02740 -0.02037
Cl5 0.01726 -0.02705 0.02097
Cl6 -0.13170 -0.07190 -0.08612
Cl7 0.13403 0.07429 0.08669
Cl8 -0.04434 -0.00994 0.03359
Cl9 0.06608 0.02767 -0.07248
Cl10 0.04376 0.00901 -0.03304
Cl11 0.20446 -0.02271 -0.13123
Cl12 -0.06789 -0.02734 0.07254
Se1 -0.01566 0.09101 0.11637
Se2 0.02198 -0.02844 -0.11546
Se3 0.01376 -0.09082 -0.11560
Se4 -0.02063 0.02750 0.11631
Zr1 0.04423 -0.05374 -0.17042
Zr2 0.09319 0.08164 0.00921
Zr3 -0.09065 -0.08046 -0.01018
Zr4 -0.04988 0.05576 0.16898
Zr5 0.00209 -0.00202 0.00143
Xe1 0.00189 0.00110 0.00078
Xe2 0.00400 0.00066 0.00106
Xe3 -0.00409 -0.00381 -0.00260
Xe4 0.00063 0.00066 0.00045
Xe5 -0.00152 -0.00260 0.00153
Xe6 0.00230 0.00229 -0.00181
Xe7 -0.00131 -0.00237 0.00188
Xe8 0.00049 0.00048 -0.00025
Xe9 0.00561 -0.00095 0.00224
Xe10 -0.00218 0.00326 -0.00040
Xe11 -0.00266 0.00067 -0.00127
Xe12 0.00317 -0.00291 0.00198

strain yy +1%
b1 3×2×2 -0.03247333 219.02892826 218.99645494
b2 3×2×2 -0.94120994 227.93930113 226.99809119
b3 3×2×2 -0.50013548 234.50326425 234.00312877
stress 0.3036 0.7999 0.3508 0.0270 0.0716 -0.0372
N1 -0.37792 -0.35673 -0.28303
N2 -0.13209 0.15897 0.27396
N3 0.22490 0.19780 -0.26628
N4 -0.40366 -0.30290 -0.15961
N5 0.51993 -1.13357 -0.21562
N6 -0.25044 0.51016 -0.48498
N7 0.19162 0.18175 0.26862
N8 -0.36399 -0.29871 -0.25233
N9 0.48492 -0.67137 -0.33750
N10 0.15369 -0.14264 -0.24065
N11 0.04381 1.42421 0.36463
N12 -0.24823 0.65055 -0.53316
N13 0.24706 -0.64905 0.53340
N14 -0.48684 0.67167 0.33684
N15 -0.15376 0.14292 0.24153
N16 -0.04251 -1.42432 -0.36466
N17 -0.19074 -0.18177 -0.26925
N18 0.25067 -0.51249 0.48457
N19 -0.51822 1.13580 0.21637
N20 0.37205 0.32964 0.26578
N21 0.13311 -0.15918 -0.27477
N22 -0.22717 -0.20176 0.26571
N23 0.40339 0.30168 0.15933
N24 0.36912 0.32422 0.27205
Cl1 0.03751 -0.07328 0.08882
Cl2 -0.03467 0.07056 -0.09062
Cl3 0.01856 -0.01851 -0.01383
Cl4 0.02030 -0.12793 0.11921
Cl5 -0.01890 0.12516 -0.11850
Cl6 0.06415 0.06846 0.04733
Cl7 -0.06415 -0.06764 -0.04663
Cl8 0.00344 0.13423 -0.08661
Cl9 0.01811 -0.05549 0.05707
Cl10 -0.00306 -0.13324 0.08742
Cl11 -0.02264 0.02102 0.01311
Cl12 -0.01876 0.05432 -0.05552
Se1 -0.04034 -0.10245 -0.08173
Se2 0.00616 -0.00972 0.06522
Se3 0.04189 0.10212 0.08174
Se4 -0.00711 0.00984 -0.06348
Zr1 0.02855 0.05380 -0.09522
Zr2 -0.05316 0.03789 -0.06120
Zr3 0.05363 -0.03831 0.06145
Zr4 -0.02869 -0.04874 0.09369
Zr5 -0.00217 -0.00087 0.00032
Xe1 0.00293 0.00182 0.00004
Xe2 0.00116 -0.00400 -0.00037
Xe3 -0.00048 -0.00152 -0.00072
Xe4 -0.00114 0.00475 0.00248
Xe5 0.00031 -0.00115 0.00162
Xe6 -0.00046 0.00462 -0.00208
Xe7 -0.00074 -0.00111 0.00093
Xe8 -0.00149 -0.00263 -0.00276
Xe9 0.00302 0.00484 -0.00082
Xe10 -0.00069 0.00309 -0.00157
Xe11 -0.00074 -0.00136 -0.00163
Xe12 0.00098 -0.00346 0.00189

strain yy -1%
b1 3×2×2 -0.03251584 219.02892826 218.99641242
b2 3×2×2 -0.94134028 227.93930113 226.99796085
b3 3×2×2 -0.49994280 234.50326425 234.00332145
stress -0.3212 -0.8454 -0.3726 -0.0245 -0.0777 0.0415
N1 0.38924 0.36019 0.29165
N2 0.13388 -0.15770 -0.27765
N3 -0.22833 -0.19648 0.27102
N4 0.41409 0.30433 0.16376
N5 -0.56138 1.19910 0.23284
N6 0.26083 -0.52031 0.50506
N7 -0.19466 -0.18093 -0.27296
N8 0.37408 0.29881 0.25936
N9 -0.50981 0.69188 0.35494
N10 -0.15552 0.14135 0.24354
N11 -0.04794 -1.52922 -0.39943
N12 0.26074 -0.66961 0.56014
N13 -0.25964 0.66800 -0.56053
N14 0.51200 -0.69243 -0.35413
N15 0.15547 -0.14174 -0.24448
N16 0.04674 1.52935 0.39920
N17 0.19373 0.18064 0.27372
N18 -0.26109 0.52310 -0.50470
N19 0.55954 -1.20176 -0.23357
N20 -0.38270 -0.33188 -0.27347
N21 -0.13483 0.15799 0.27856
N22 0.23098 0.20108 -0.27049
N23 -0.41380 -0.30293 -0.16359
N24 -0.38010 -0.32537 -0.28018
Cl1 -0.03997 0.07996 -0.09529
Cl2 0.03687 -0.07721 0.09746
Cl3 -0.01821 0.01905 0.01364
Cl4 -0.02085 0.13149 -0.12469
Cl5 0.01940 -0.12887 0.12416
Cl6 -0.06582 -0.06961 -0.04813
Cl7 0.06560 0.06861 0.04762
Cl8 -0.00169 -0.14553 0.09306
Cl9 -0.02083 0.05799 -0.05927
Cl10 0.00104 0.14424 -0.09367
Cl11 0.02236 -0.02166 -0.01287
Cl12 0.02144 -0.05677 0.05786
Se1 0.04312 0.10400 0.08384
Se2 -0.00828 0.01513 -0.06692
Se3 -0.04466 -0.10372 -0.08359
Se4 0.00952 -0.01571 0.06496
Zr1 -0.02850 -0.04798 0.09836
Zr2 0.05500 -0.04545 0.06751
Zr3 -0.05540 0.04666 -0.06772
Zr4 0.02882 0.04293 -0.09738
Zr5 0.00241 0.00128 -0.00051
Xe1 -0.00317 -0.00230 -0.00006
Xe2 -0.00113 0.00479 0.00037
Xe3 0.00053 0.00159 0.00070
Xe4 0.00112 -0.00553 -0.00268
Xe5 -0.00016 0.00162 -0.00175
Xe6 0.00026 -0.00562 0.00215
Xe7 0.00075 0.00136 -0.00084
Xe8 0.00165 0.00320 0.00287
Xe9 -0.00336 -0.00550 0.00083
Xe10 0.00073 -0.00362 0.00166
Xe11 0.00081 0.00154 0.00169
Xe12 -0.00094 0.00415 -0.00199

strain zz +1%
b1 3×2×2 -0.03243868 219.02892826 218.99648958
b2 3×2×2 -0.94122977 227.93930113 226.99807135
b3 3×2×2 -0.50014139 234.50326425 234.00312286
stress 0.2965 0.3508 0.5882 0.0353 -0.0199 0.0039
N1 -0.23738 -0.22372 -0.17267
N2 -0.39246 0.46618 0.81646
N3 0.39210 0.34960 -0.46116
N4 -0.11418 -0.08198 -0.04261
N5 0.02337 -0.04311 -0.00860
N6 -0.22930 0.46260 -0.44180
N7 0.41303 0.39197 0.58701
N8 -0.22784 -0.20421 -0.14027
N9 0.12812 -0.17524 -0.08621
N10 0.44033 -0.40151 -0.68985
N11 0.00253 0.09998 0.02715
N12 -0.17072 0.44371 -0.36692
N13 0.17100 -0.44333 0.36546
N14 -0.12990 0.17124 0.08799
N15 -0.44054 0.40118 0.68606
N16 -0.00293 -0.10058 -0.02427
N17 -0.41452 -0.39406 -0.58493
N18 0.22788 -0.46145 0.44280
N19 -0.01967 0.04531 0.00729
N20 0.23490 0.20996 0.15942
N21 0.39368 -0.46496 -0.81316
N22 -0.39405 -0.34583 0.46217
N23 0.11428 0.08558 0.04228
N24 0.23069 0.21754 0.15303
Cl1 0.03130 -0.02593 0.09173
Cl2 -0.02772 0.02956 -0.09705
Cl3 0.10071 -0.01795 -0.10025
Cl4 0.03065 -0.10567 0.14279
Cl5 -0.02925 0.10483 -0.14721
Cl6 0.07323 0.05771 0.08847
Cl7 -0.07202 -0.05805 -0.08386
Cl8 0.01909 0.04583 -0.09336
Cl9 -0.02225 -0.04980 0.09227
Cl10 -0.02077 -0.04625 0.09437
Cl11 -0.09521 0.01559 0.09604
Cl12 0.02053 0.05019 -0.09217
Se1 -0.01240 -0.08293 -0.12652
Se2 -0.01932 0.02062 0.17816
Se3 0.01261 0.08350 0.12659
Se4 0.02068 -0.02261 -0.17865
Zr1 -0.04608 0.11978 -0.00866
Zr2 -0.04261 -0.00770 -0.00887
Zr3 0.04060 0.00839 0.01104
Zr4 0.04057 -0.12068 0.01116
Zr5 0.00031 -0.00152 0.00088
Xe1 -0.00219 -0.00109 -0.00338
Xe2 0.00059 0.00277 -0.00186
Xe3 -0.00237 -0.00323 0.00001
Xe4 0.00171 -0.00317 -0.00291
Xe5 -0.00014 0.00049 -0.00381
Xe6 0.00021 -0.00008 -0.00093
Xe7 -0.00001 0.00093 0.00252
Xe8 -0.00004 0.00194 0.00325
Xe9 0.00040 -0.00167 0.00115
Xe10 0.00057 -0.00167 0.00382
Xe11 0.00024 0.00059 0.00280
Xe12 -0.00005 0.00235 -0.00229

strain zz -1%
b1 3×2×2 -0.03255177 219.02892826 218.99637649
b2 3×2×2 -0.94131623 227.93930113 226.99798490
b3 3×2×2 -0.49994114 234.50326425 234.00332311
stress -0.3158 -0.3727 -0.6101 -0.0372 0.0227 -0.0031
N1 0.24070 0.22693 0.17117
N2 0.41634 -0.49443 -0.84889
N3 -0.40662 -0.36269 0.46876
N4 0.11431 0.08183 0.04146
N5 -0.02369 0.04288 0.00848
N6 0.23768 -0.47949 0.44861
N7 -0.43222 -0.41022 -0.60209
N8 0.23071 0.20685 0.13816
N9 -0.12872 0.17629 0.08467
N10 -0.46376 0.42275 0.71197
N11 -0.00239 -0.09966 -0.02661
N12 0.17596 -0.45739 0.37056
N13 -0.17635 0.45705 -0.36892
N14 0.13081 -0.17204 -0.08657
N15 0.46391 -0.42238 -0.70771
N16 0.00311 0.10043 0.02330
N17 0.43404 0.41243 0.59974
N18 -0.23621 0.47827 -0.44976
N19 0.01951 -0.04536 -0.00700
N20 -0.23815 -0.21277 -0.15768
N21 -0.41762 0.49308 0.84519
N22 0.40881 0.35866 -0.46983
N23 -0.11449 -0.08587 -0.04123
N24 -0.23395 -0.22061 -0.15110
Cl1 -0.03247 0.02561 -0.09213
Cl2 0.02849 -0.02985 0.09816
Cl3 -0.10466 0.01853 0.10203
Cl4 -0.03234 0.11172 -0.14730
Cl5 0.03096 -0.11131 0.15266
Cl6 -0.07533 -0.05943 -0.08966
Cl7 0.07396 0.05997 0.08495
Cl8 -0.01977 -0.04608 0.09435
Cl9 0.02279 0.05166 -0.09288
Cl10 0.02156 0.04636 -0.09530
Cl11 0.09847 -0.01584 -0.09756
Cl12 -0.02102 -0.05225 0.09307
Se1 0.01257 0.08500 0.12718
Se2 0.02112 -0.02220 -0.18050
Se3 -0.01258 -0.08580 -0.12701
Se4 -0.02248 0.02389 0.18102
Zr1 0.04904 -0.12539 0.01232
Zr2 0.04485 0.00846 0.00622
Zr3 -0.04263 -0.00853 -0.00853
Zr4 -0.04299 0.12689 -0.01575
Zr5 -0.00043 0.00208 -0.00103
Xe1 0.00236 0.00122 0.00406
Xe2 -0.00060 -0.00302 0.00229
Xe3 0.00256 0.00354 0.00000
Xe4 -0.00186 0.00352 0.00331
Xe5 0.00011 -0.00050 0.00392
Xe6 -0.00030 -0.00001 0.00090
Xe7 0.00006 -0.00111 -0.00281
Xe8 0.00008 -0.00211 -0.00380
Xe9 -0.00052 0.00192 -0.00151
Xe10 -0.00059 0.00180 -0.00458
Xe11 -0.00017 -0.00064 -0.00347
Xe12 0.00003 -0.00265 0.00265

strain yz +2%
b1 3×2×2 -0.03258949 219.02892826 218.99633877
b2 3×2×2 -0.94147906 227.93930113 226.99782207
b3 3×2×2 -0.49987474 234.50326425 234.00338951
stress 0.2175 0.0333 0.0527 0.7201 0.0064 0.1477
N1 -0.59305 -0.56127 -0.43992
N2 -0.44842 0.53734 0.93182
N3 -0.62417 -0.54201 0.72595
N4 -0.42612 -0.32107 -0.16271
N5 0.20547 -0.44629 -0.08553
N6 0.50732 -1.01829 0.97009
N7 0.55334 0.53147 0.78259
N8 -0.57518 -0.49467 -0.39348
N9 0.49441 -0.67857 -0.35084
N10 0.51227 -0.47197 -0.80316
N11 0.02218 0.75047 0.19598
N12 0.43734 -1.12604 0.92578
N13 -0.43803 1.12633 -0.92422
N14 -0.49498 0.67795 0.34196
N15 -0.51270 0.47186 0.80341
N16 -0.02201 -0.74965 -0.19775
N17 -0.55355 -0.53261 -0.78832
N18 -0.50650 1.01826 -0.96720
N19 -0.20632 0.44771 0.09050
N20 0.58184 0.52508 0.40887
N21 0.44990 -0.53769 -0.92995
N22 0.62584 0.54198 -0.71933
N23 0.42462 0.32000 0.17180
N24 0.58512 0.53475 0.42308
Cl1 -0.00504 0.17886 -0.06783
Cl2 0.00309 -0.18163 0.07677
Cl3 0.03359 -0.01868 -0.04638
Cl4 -0.04929 0.20645 -0.23990
Cl5 0.04574 -0.20487 0.23685
Cl6 0.09897 0.07922 0.11306
Cl7 -0.09714 -0.07674 -0.11437
Cl8 0.00923 -0.18779 0.09871
Cl9 -0.04464 0.10654 -0.11188
Cl10 -0.00921 0.18866 -0.10051
Cl11 -0.03716 0.01723 0.04007
Cl12 0.04570 -0.10487 0.11350
Se1 -0.07812 -0.17796 -0.16880
Se2 -0.00673 0.14722 0.05861
Se3 0.07517 0.17586 0.16636
Se4 0.00577 -0.14384 -0.06348
Zr1 0.10017 -0.13966 0.32869
Zr2 -0.16316 -0.15301 -0.03632
Zr3 0.16546 0.15980 0.04205
Zr4 -0.09431 0.13351 -0.33043
Zr5 0.00128 0.00338 -0.00262
Xe1 -0.00179 -0.00050 -0.00244
Xe2 -0.00214 -0.00165 0.00651
Xe3 -0.00822 -0.00081 -0.00780
Xe4 -0.00290 0.00646 -0.00734
Xe5 -0.00149 0.00067 0.00111
Xe6 0.00301 -0.00471 0.00183
Xe7 0.00355 0.00170 0.00123
Xe8 0.00601 -0.00755 0.00480
Xe9 0.00138 -0.00168 -0.00254
Xe10 0.00371 -0.00266 -0.00289
Xe11 0.00095 -0.00363 0.00147
Xe12 -0.00004 0.00358 0.00448

strain yz -2%
b1 3×2×2 -0.03240076 219.02892826 218.99652750
b2 3×2×2 -0.94108230 227.93930113 226.99821883
b3 3×2×2 -0.50020090 234.50326425 234.00306335
stress -0.2443 -0.0693 -0.0921 -0.7068 -0.0161 -0.1461
N1 0.62450 0.58242 0.45124
N2 0.48020 -0.55568 -0.98565
N3 0.58768 0.52337 -0.69443
N4 0.43707 0.32530 0.16019
N5 -0.20706 0.44751 0.07675
N6 -0.46560 0.95237 -0.90953
N7 -0.59023 -0.54953 -0.82289
N8 0.60269 0.50948 0.40003
N9 -0.51892 0.70544 0.35354
N10 -0.54486 0.48516 0.84336
N11 -0.02291 -0.77055 -0.18700
N12 -0.40087 1.04876 -0.86947
N13 0.40151 -1.04935 0.86789
N14 0.51987 -0.70447 -0.34455
N15 0.54542 -0.48481 -0.84360
N16 0.02295 0.76988 0.18820
N17 0.59073 0.55110 0.82848
N18 0.46496 -0.95268 0.90641
N19 0.20754 -0.44900 -0.08209
N20 -0.61121 -0.54331 -0.41875
N21 -0.48191 0.55576 0.98380
N22 -0.58899 -0.52400 0.68743
N23 -0.43557 -0.32483 -0.16876
N24 -0.61510 -0.55259 -0.43190
Cl1 0.00060 -0.17075 0.05370
Cl2 0.00109 0.17336 -0.06184
Cl3 -0.03445 0.01903 0.04746
Cl4 0.04322 -0.18764 0.21630
Cl5 -0.04011 0.18643 -0.21214
Cl6 -0.10535 -0.08333 -0.11875
Cl7 0.10356 0.08129 0.11971
Cl8 -0.00867 0.17528 -0.08905
Cl9 0.03963 -0.10089 0.10376
Cl10 0.00837 -0.17638 0.09055
Cl11 0.03807 -0.01735 -0.04106
Cl12 -0.04104 0.09870 -0.10519
Se1 0.08514 0.18611 0.17888
Se2 0.00255 -0.14361 -0.06862
Se3 -0.08210 -0.18375 -0.17630
Se4 -0.00144 0.14020 0.07249
Zr1 -0.10020 0.13114 -0.30768
Zr2 0.16597 0.15136 0.03974
Zr3 -0.16822 -0.15761 -0.04560
Zr4 0.09490 -0.12546 0.30893
Zr5 -0.00113 -0.00250 0.00226
Xe1 0.00183 0.00065 0.00235
Xe2 0.00190 0.00146 -0.00625
Xe3 0.00786 0.00139 0.00788
Xe4 0.00277 -0.00628 0.00630
Xe5 0.00128 -0.00125 -0.00107
Xe6 -0.00262 0.00524 -0.00076
Xe7 -0.00333 -0.00192 -0.00163
Xe8 -0.00563 0.00732 -0.00342
Xe9 -0.00160 0.00165 0.00291
Xe10 -0.00328 0.00225 0.00305
Xe11 -0.00067 0.00383 -0.00047
Xe12 -0.00078 -0.00371 -0.00518

strain xz +2%
b1 3×2×2 -0.03266938 219.02892826 218.99625889
b2 3×2×2 -0.94151785 227.93930113 226.99778327
b3 3×2×2 -0.49977444 234.50326425 234.00348981
stress -0.0296 0.1360 -0.0613 0.0051 0.6141 0.2329
N1 -0.63113 -0.59464 -0.46908
N2 0.38967 -0.47617 -0.82110
N3 -0.69380 -0.62318 0.81785
N4 -0.55875 -0.42168 -0.22506
N5 -0.09323 0.20474 0.04395
N6 -0.23735 0.47796 -0.45917
N7 0.58255 0.54889 0.81744
N8 -0.62447 -0.57238 -0.44031
N9 -0.37184 0.51237 0.25528
N10 -0.58142 0.54398 0.92155
N11 -0.00001 0.02480 0.00493
N12 -0.16250 0.41224 -0.34249
N13 0.15980 -0.41295 0.34306
N14 0.36995 -0.51200 -0.25931
N15 0.57994 -0.54419 -0.91992
N16 0.00026 -0.02560 -0.00657
N17 -0.58519 -0.55028 -0.82076
N18 0.23817 -0.47707 0.45655
N19 0.09525 -0.20622 -0.03529
N20 0.65418 0.58381 0.46158
N21 -0.38714 0.47689 0.82176
N22 0.69885 0.62580 -0.82402
N23 0.56219 0.42009 0.22612
N24 0.59905 0.58199 0.44983
Cl1 0.07732 0.00714 0.07502
Cl2 -0.07302 -0.00765 -0.06771
Cl3 -0.24437 0.02429 0.19800
Cl4 0.03584 -0.04692 0.06573
Cl5 -0.03492 0.04522 -0.06190
Cl6 0.15862 0.08962 0.12225
Cl7 -0.15634 -0.08691 -0.11996
Cl8 -0.06942 0.03785 0.04174
Cl9 0.13794 -0.02286 -0.03496
Cl10 0.06896 -0.03793 -0.04667
Cl11 0.24723 -0.02876 -0.18823
Cl12 -0.13839 0.02486 0.02978
Se1 -0.21324 -0.06588 -0.00460
Se2 0.20356 -0.01021 -0.06544
Se3 0.21037 0.06293 0.00366
Se4 -0.20542 0.00939 0.07093
Zr1 0.30350 0.09990 -0.12934
Zr2 -0.01741 -0.11078 -0.12794
Zr3 0.02204 0.11130 0.12750
Zr4 -0.30873 -0.09348 0.12060
Zr5 0.00032 -0.00047 -0.00078
Xe1 -0.00351 -0.00260 -0.00483
Xe2 -0.00238 -0.00211 -0.00036
Xe3 0.00665 -0.00792 -0.00646
Xe4 -0.00322 -0.00299 0.00492
Xe5 -0.00447 -0.00053 0.00041
Xe6 0.00205 0.00225 0.00085
Xe7 -0.00248 0.00391 0.00144
Xe8 0.00192 0.00622 -0.00136
Xe9 -0.00445 0.00084 -0.00018
Xe10 0.00090 0.00437 0.00177
Xe11 0.00468 0.00098 -0.00002
Xe12 -0.00314 -0.00030 -0.00073

strain xz -2%
b1 3×2×2 -0.03234648 219.02892826 218.99658178
b2 3×2×2 -0.94102522 227.93930113 226.99827590
b3 3×2×2 -0.50030352 234.50326425 234.00296073
stress -0.0031 -0.1625 0.0240 -0.0174 -0.6037 -0.2394
N1 0.65748 0.62839 0.48259
N2 -0.38446 0.45091 0.78492
N3 0.66259 0.58125 -0.77610
N4 0.57403 0.43691 0.22105
N5 0.09379 -0.20439 -0.04573
N6 0.23655 -0.49525 0.47020
N7 -0.60611 -0.58790 -0.86251
N8 0.64995 0.60381 0.44951
N9 0.36450 -0.49510 -0.25411
N10 0.55981 -0.50801 -0.87162
N11 0.00033 -0.02383 -0.00504
N12 0.15982 -0.42286 0.34769
N13 -0.15702 0.42355 -0.34803
N14 -0.36240 0.49460 0.25819
N15 -0.55874 0.50845 0.87085
N16 -0.00042 0.02486 0.00545
N17 0.60867 0.58888 0.86608
N18 -0.23766 0.49450 -0.46794
N19 -0.09576 0.20568 0.03723
N20 -0.68281 -0.61730 -0.47408
N21 0.38206 -0.45179 -0.78637
N22 -0.66732 -0.58339 0.78126
N23 -0.57761 -0.43513 -0.22243
N24 -0.62260 -0.61379 -0.45963
Cl1 -0.07959 -0.00924 -0.08056
Cl2 0.07473 0.00927 0.07311
Cl3 0.22103 -0.02102 -0.18041
Cl4 -0.03528 0.04765 -0.06744
Cl5 0.03425 -0.04598 0.06363
Cl6 -0.17137 -0.09820 -0.13211
Cl7 0.16879 0.09565 0.12972
Cl8 0.06305 -0.03609 -0.03499
Cl9 -0.13120 0.02633 0.02684
Cl10 -0.06269 0.03573 0.04038
Cl11 -0.22490 0.02553 0.17084
Cl12 0.13174 -0.02850 -0.02174
Se1 0.20852 0.07754 0.02021
Se2 -0.19612 0.00104 0.04310
Se3 -0.20561 -0.07490 -0.01913
Se4 0.19868 -0.00069 -0.04846
Zr1 -0.29701 -0.10526 0.11136
Zr2 0.02107 0.11412 0.11840
Zr3 -0.02537 -0.11394 -0.11789
Zr4 0.30282 0.09978 -0.10324
Zr5 -0.00043 0.00079 0.00078
Xe1 0.00392 0.00274 0.00511
Xe2 0.00277 0.00197 0.00003
Xe3 -0.00601 0.00778 0.00553
Xe4 0.00317 0.00279 -0.00421
Xe5 0.00474 0.00045 0.00134
Xe6 -0.00234 -0.00236 -0.00094
Xe7 0.00207 -0.00395 -0.00101
Xe8 -0.00223 -0.00581 0.00084
Xe9 0.00453 -0.00135 0.00046
Xe10 -0.00183 -0.00388 -0.00185
Xe11 -0.00498 -0.00102 -0.00063
Xe12 0.00441 -0.00001 0.00150

strain xy +2%
b1 3×2×2 -0.03262269 219.02892826 218.99630557
b2 3×2×2 -0.94125504 227.93930113 226.99804609
b3 3×2×2 -0.50000032 234.50326425 234.00326393
stress 0.1479 -0.0926 -0.0051 0.1410 0.2315 0.6152
N1 -0.78247 -0.74416 -0.58569
N2 0.22246 -0.26703 -0.47285
N3 0.50245 0.44380 -0.59168
N4 -1.05252 -0.79176 -0.41226
N5 -0.50456 1.11046 0.21297
N6 0.24704 -0.51671 0.49530
N7 0.40140 0.38160 0.56011
N8 -0.79006 -0.70956 -0.56595
N9 -0.74032 1.02480 0.52659
N10 -0.33914 0.30932 0.53861
N11 -0.00260 0.09569 0.02433
N12 0.19277 -0.51473 0.42639
N13 -0.19173 0.51191 -0.42633
N14 0.74969 -1.02870 -0.52540
N15 0.33739 -0.30881 -0.53766
N16 0.00087 -0.09390 -0.02474
N17 -0.39328 -0.37843 -0.56201
N18 -0.25041 0.51746 -0.49433
N19 0.49535 -1.10773 -0.21431
N20 0.81280 0.73106 0.57622
N21 -0.22343 0.26880 0.47222
N22 -0.50692 -0.44873 0.59090
N23 1.04811 0.79054 0.41269
N24 0.75978 0.72127 0.57580
Cl1 -0.00974 0.07730 0.00397
Cl2 0.00554 -0.07507 -0.00551
Cl3 -0.04427 0.02555 0.03165
Cl4 -0.04110 0.04013 -0.05486
Cl5 0.03839 -0.03691 0.05156
Cl6 0.14618 0.10166 0.09338
Cl7 -0.15107 -0.10127 -0.09386
Cl8 0.01490 -0.00720 0.03283
Cl9 -0.03310 0.02870 -0.03475
Cl10 -0.01492 0.00988 -0.03395
Cl11 0.05458 -0.03450 -0.03561
Cl12 0.03165 -0.02902 0.03743
Se1 -0.16158 -0.07266 -0.07065
Se2 0.03081 0.02291 0.00207
Se3 0.15975 0.07461 0.06775
Se4 -0.02924 -0.02510 -0.00272
Zr1 0.12684 0.04283 0.11237
Zr2 -0.16663 -0.13047 -0.10112
Zr3 0.16637 0.13125 0.10324
Zr4 -0.12744 -0.04309 -0.10261
Zr5 0.00120 -0.00081 -0.00020
Xe1 -0.00257 0.00687 -0.00188
Xe2 -0.00169 0.00189 -0.00258
Xe3 0.00777 -0.00094 -0.00808
Xe4 -0.00082 -0.00236 -0.00061
Xe5 0.00571 0.00029 -0.00204
Xe6 -0.00436 -0.00053 0.00300
Xe7 0.00581 -0.00153 0.00371
Xe8 -0.00082 -0.00366 0.00396
Xe9 0.00325 0.00536 0.00103
Xe10 -0.00635 -0.00091 0.00364
Xe11 -0.00141 -0.00083 0.00082
Xe12 0.00567 0.00117 -0.00032

strain xy -2%
b1 3×2×2 -0.03237729 219.02892826 218.99655097
b2 3×2×2 -0.94127884 227.93930113 226.99802228
b3 3×2×2 -0.50007198 234.50326425 234.00319227
stress -0.1762 0.0649 -0.0194 -0.1526 -0.2406 -0.6172
N1 0.82658 0.78374 0.63011
N2 -0.22185 0.26407 0.45911
N3 -0.51895 -0.45562 0.62216
N4 1.12736 0.83893 0.44806
N5 0.49343 -1.04807 -0.19920
N6 -0.24852 0.50275 -0.47712
N7 -0.41090 -0.39025 -0.58469
N8 0.83426 0.74567 0.60714
N9 0.70460 -0.96202 -0.48702
N10 0.33345 -0.30472 -0.51883
N11 0.00427 -0.08111 -0.02041
N12 -0.19702 0.50297 -0.41330
N13 0.19651 -0.50032 0.41315
N14 -0.71341 0.96540 0.48605
N15 -0.33176 0.30442 0.51783
N16 -0.00248 0.07967 0.02076
N17 0.40273 0.38698 0.58668
N18 0.25113 -0.50353 0.47609
N19 -0.48438 1.04579 0.20042
N20 -0.86031 -0.76963 -0.62042
N21 0.22254 -0.26591 -0.45850
N22 0.52314 0.46125 -0.62140
N23 -1.12311 -0.83719 -0.44882
N24 -0.80071 -0.75851 -0.61734
Cl1 0.00679 -0.07927 -0.00664
Cl2 -0.00346 0.07703 0.00820
Cl3 0.04430 -0.02592 -0.03155
Cl4 0.04137 -0.03923 0.05479
Cl5 -0.03833 0.03593 -0.05133
Cl6 -0.15449 -0.10589 -0.10146
Cl7 0.15966 0.10573 0.10225
Cl8 -0.01710 0.00773 -0.03302
Cl9 0.03022 -0.02636 0.03192
Cl10 0.01706 -0.01062 0.03412
Cl11 -0.05384 0.03426 0.03554
Cl12 -0.02885 0.02646 -0.03443
Se1 0.16630 0.08290 0.08207
Se2 -0.03407 -0.02517 -0.00663
Se3 -0.16465 -0.08499 -0.07898
Se4 0.03299 0.02692 0.00718
Zr1 -0.13896 -0.03717 -0.11707
Zr2 0.17049 0.13689 0.10208
Zr3 -0.17022 -0.13694 -0.10392
Zr4 0.13957 0.03761 0.10688
Zr5 -0.00128 0.00101 0.00018
Xe1 0.00197 -0.00634 0.00216
Xe2 0.00152 -0.00193 0.00274
Xe3 -0.00770 0.00104 0.00814
Xe4 0.00170 0.00240 0.00056
Xe5 -0.00638 -0.00094 0.00153
Xe6 0.00476 0.00058 -0.00313
Xe7 -0.00558 0.00088 -0.00362
Xe8 0.00104 0.00359 -0.00379
Xe9 -0.00343 -0.00592 -0.00093
Xe10 0.00604 0.00146 -0.00363
Xe11 0.00136 0.00110 -0.00096
Xe12 -0.00544 -0.00159 0.00028
```

A change of one cycle is a polarisation of one electron's charge times that vector over the volume. For the strain xz the phases change by -0.00032, -0.00049, 0.00053 over 4%. Multiplying by the unstrained vectors, dividing by 1800.96 Å³ and by the strain, and taking 1 e/Å² as 16.022 C/m² gives -0.001, -0.001, 0.002 C/m² along x, y and z. Here and below a 3×6 matrix has the polarisation along x, y and z as rows and the strains xx, yy, zz, yz, xz and xy as columns. With the atoms held, and averaged over the symmetry, the piezoelectric tensor e in C/m² is:

```
 0.001   0.000   0.000   0.000  -0.001  -0.001
 0.000   0.001   0.000  -0.001  -0.001   0.000
 0.000  -0.001  -0.001   0.001   0.002   0.000
```

The modes at 25i cm⁻¹ (A), 22i cm⁻¹ (A), 7i cm⁻¹ (A), 5 cm⁻¹ (A), 9 cm⁻¹ (A), 10 cm⁻¹ (A), 12 cm⁻¹ (A), 14 cm⁻¹ (A), 15 cm⁻¹ (A), 17 cm⁻¹ (A), 17 cm⁻¹ (A), 19 cm⁻¹ (A), 22 cm⁻¹ (A), 23 cm⁻¹ (A) and 24 cm⁻¹ (A) can't be told from zero, as the noise in the force constants is worth up to 46 cm⁻¹ there.

The atoms' shifts under a strain go as the inverse of the force constants, so with such a mode they aren't defined, and the relaxed tensor isn't given.

## Polarisation

The point group 1 is polar. A polarisation has a meaning only against a non-polar reference, and the nearest centrosymmetric arrangement that was found in this cell needs an atom to move by 3.07 Å, so none is given.

## Second harmonics

Third-order perturbation theory in r²SCAN gives the electrons' static second-order susceptibility, half of which is the second-harmonic tensor. In pm/V, with the harmonic's polarisation as rows and the pump's pairs xx, yy, zz, yz, xz and xy as columns, it returned the susceptibility:

```
-0.3346   0.0830  -0.1273  -0.0007   0.3848  -0.2269
-0.2269  -0.2213  -0.2020   0.2309  -0.0007   0.0830
 0.3848   0.2309   0.1851  -0.2020  -0.1273  -0.0007
```

Halved and averaged over the symmetry, that is:

```
-0.167   0.042  -0.064   0.000   0.192  -0.113
-0.113  -0.111  -0.101   0.115   0.000   0.042
 0.192   0.115   0.093  -0.101  -0.064   0.000
```

The largest static second-harmonic coefficient is d₁₅ = 0.1924 ± 0.0006 pm/V, and the root mean square for a powder is 0.230. That error bar is the program's own estimate, and leaves out the cutoff and the relaxation's tolerance, which can matter more. These are the limits at long wavelength. The indices' dispersion, which decides whether the phases can be matched, isn't included.

The error bars are numerical, and rounded up. They leave out the functional's own error, which is usually the larger, and all effects of temperature.

These are this log's own runs. The modes and the unstrained crystal's tensors are from those of the earlier logs, whose wall times name their builds.

```
Our DFT code, r²SCAN+rVV10, the stress and forces of a strained cell: 57 atoms (P1 at rest), 3×2×2 k-points, 500 eV, 38 s (median of 12 runs) on one NVIDIA H100 GPU
```

## Limits

All values are at 0 K, for a single domain.
